# HSE06 under pressure for S4: Sn2B2OF8

Its self-consistent runs, the preliminary ones and those for corrections included. Energies and band edges depend on the cutoff and k-points, and different programs and functionals share no zero. A gap that is reported also takes in k-points off these meshes
| Program | Functional | Cutoff (eV) | Cell | Å³/atom | k-points | Energy (eV) | Band edges on its mesh (eV) | Pressure (GPa) | Largest force (eV/Å) |
| --- | --- | --- | --- | --- | --- | --- | --- | --- | --- |
| Our DFT code | r2scan+rvv10 | 500 | Sn4B4O2F16 | 12.649 | 71 | −38878.84269 | 3.8504 8.5423 | −0.008 | 0.0014 |
| Our DFT code | r2scan+rvv10 | 500 | Sn4B4O2F16 | 12.776 | 71 | −38878.83954 | 3.7201 8.4154 | −0.191 | 0.0012 |
| Our DFT code | r2scan+rvv10 | 500 | Sn4B4O2F16 | 12.776 | 71 | −38878.83643 | 3.7044 8.4038 | −0.301 | 0.0008 |
| Our DFT code | r2scan+rvv10 | 500 | Sn4B4O2F16 | 12.776 | 71 | −38878.83591 | 3.6975 8.4143 | −0.301 | 0.0014 |
| Our DFT code | r2scan+rvv10 | 500 | Sn4B4O2F16 | 12.649 | 71 | −38878.83913 | 3.8513 8.5670 | 0.108 | 0.0022 |
| Our DFT code | r2scan+rvv10 | 500 | Sn4B4O2F16 | 12.649 | 71 | −38878.84118 | 3.8570 8.5372 | −0.062 | 0.0020 |
| Our DFT code | r2scan+rvv10 | 500 | Sn4B4O2F16 | 12.649 | 71 | −38878.83930 | 3.8483 8.5367 | −0.012 | 0.0016 |
| Our DFT code | r2scan+rvv10 | 500 | Sn4B4O2F16 | 12.398 | 71 | −38878.83375 | 4.1409 8.7849 | 0.448 | 0.0011 |
| Our DFT code | r2scan+rvv10 | 500 | Sn4B4O2F16 | 12.904 | 71 | −38878.83431 | 3.5708 8.2924 | −0.396 | 0.0020 |
| Our DFT code | hse06 | 500 | Sn4B4O2F16 | 12.649 | 10 | −38819.18557 | 3.4011 8.8598 |  |  |
| Our DFT code | r2scan+rvv10 | 500 | Sn4B4O2F16 | 12.398 | 16 | −38878.83375 | 4.1409 8.7830 |  |  |
| Our DFT code | r2scan+rvv10 | 500 | Sn4B4O2F16 | 12.649 | 16 | −38878.84259 | 3.8549 8.5303 |  |  |
| Our DFT code | r2scan+rvv10 | 500 | Sn4B4O2F16 | 12.904 | 16 | −38878.83425 | 3.5799 8.2854 |  |  |
| Our DFT code | hse06 | 500 | Sn4B4O2F16 | 12.398 | 10 | −38819.06985 | 3.7104 9.1150 |  |  |
| Our DFT code | hse06 | 500 | Sn4B4O2F16 | 12.649 | 10 | −38819.19078 | 3.4213 8.8798 |  |  |
| Our DFT code | hse06 | 500 | Sn4B4O2F16 | 12.904 | 10 | −38819.29250 | 3.1432 8.6518 |  |  |
